# The study of a defect for S51: Tl2GaRhF6

Its self-consistent runs, the preliminary ones and those for corrections included. Energies and band edges depend on the cutoff and k-points, and different programs and functionals share no zero. A gap that is reported also takes in k-points off these meshes
| Program | Functional | Cutoff (eV) | Cell | Å³/atom | k-points | Energy (eV) | Band edges on its mesh (eV) | Pressure (GPa) | Largest force (eV/Å) |
| --- | --- | --- | --- | --- | --- | --- | --- | --- | --- |
| Our DFT code | r2scan+rvv10 | 500 | Tl2Ga1Rh1F6 | 15.363 | 21 | −37973.18513 | 7.6096 8.9465 | −0.391 | 0.0921 |
| Our DFT code | r2scan+rvv10 | 500 | Tl2Ga1Rh1F6 | 15.315 | 21 | −37973.18667 | 7.6495 8.9915 | 0.001 | 0.0005 |
| Our DFT code | r2scan+rvv10 | 500 | Tl2Ga1Rh1F6 | 15.315 | 80 | −37973.18681 | 7.7533 9.0088 | 0.000 | 0.0006 |
| Our DFT code | r2scan (the frozen core as stored) | 500 | Tl2Ga1Rh1F6 | 15.315 | 21 | −37984.57222 | 7.6784 9.0349 | 1.347 | 0.0182 |
| Our DFT code | r2scan (the frozen core as stored) | 500 | Tl2Ga1Rh1F6 | 15.315 | 80 | −37984.57234 | 7.7811 9.0490 | 1.347 | 0.0181 |
| Our DFT code | r2scan (the frozen core as stored) | 500 | Tl2Ga1Rh1F6 | 15.315 | 80 | −37984.57234 | 7.7811 9.0490 |  |  |
| Our DFT code | hse06 (the frozen core as stored) | 500 | Tl2Ga1Rh1F6 | 15.315 | 40 | −37934.94335 | 7.4169 9.6184 |  |  |
| Our DFT code | r2scan (the frozen core as stored) | 500 | Tl2Ga1Rh1F6 | 15.315 | 40 | −37984.57239 | 7.7470 9.0517 | 1.346 | 0.0181 |
| VASP | r2scan | 420 | Tl2Ga1Rh1F6 | 15.315 | 40 | −181.23230 |  | −2.087 | 0.1963 |
| VASP | r2scan+rvv10 | 420 | Tl2Ga1Rh1F6 | 15.315 | 40 | −178.32087 |  | −3.354 | 0.2053 |
| Our DFT code | r2scan | 500 | Tl2Ga1Rh1F6 | 15.315 | 21 | −37984.57967 | 7.6767 9.0340 | 1.365 | 0.0130 |
| Our DFT code | r2scan | 500 | Tl2Ga1Rh1F6 | 15.315 | 80 | −37984.57980 | 7.7795 9.0480 | 1.364 | 0.0129 |
| Our DFT code | r2scan | 500 | Tl2Ga1Rh1F6 | 15.315 | 21 | −37984.57967 | 7.6767 9.0340 |  |  |
| Our DFT code | r2scan | 500 | Tl2Ga1Rh1F6 | 15.315 | 48 | −37984.57981 | 7.7795 9.0229 |  |  |
| VASP | r2scan+rvv10 | 420 | Ga4 | 19.199 | 120 | −44.13545 |  | −1.199 | 0.0065 |
| VASP | r2scan+rvv10 | 420 | Mg2 | 22.578 | 105 | −8.04282 |  | −0.419 | 0.0000 |
| VASP | r2scan+rvv10 | 420 | Rh1 | 13.718 | 120 | −23.98441 |  | −1.080 | 0.0000 |
| VASP | r2scan+rvv10 | 420 | Tl2 | 30.055 | 95 | −105.62103 |  | −0.894 | 0.0000 |
| Our DFT code | r2scan+rvv10 (spin) | 500 | Ga2Tl2F8 | 14.431 | 21 | −36972.59582 | 3.8536 8.7753 | −1.216 | 0.0455 |
| Our DFT code | r2scan+rvv10 | 500 | Ga2Tl2F8 | 14.070 | 13 | −36972.61543 | 4.3060 8.8213 | −0.026 | 0.0185 |
| Our DFT code | r2scan+rvv10 | 500 | Ga2Tl2F8 | 14.071 | 13 | −36972.61548 | 4.3007 8.8222 | 0.004 | 0.0037 |
| Our DFT code | r2scan+rvv10 | 500 | Ga2Tl2F8 | 14.071 | 58 | −36972.61541 | 4.3007 8.8222 | 0.005 | 0.0038 |
| Our DFT code | r2scan+rvv10 (spin) | 500 | Tl3F6Rh1 | 18.293 | 21 | −45637.89399 | 5.6588 7.9418 | −1.371 | 0.0726 |
| Our DFT code | r2scan+rvv10 | 500 | Tl3F6Rh1 | 17.710 | 13 | −45637.91976 | 6.0666 8.2689 | −0.088 | 0.0313 |
| Our DFT code | r2scan+rvv10 | 500 | Tl3F6Rh1 | 17.672 | 13 | −45637.92056 | 6.1001 8.3186 | −0.002 | 0.0033 |
| Our DFT code | r2scan+rvv10 | 500 | Tl3F6Rh1 | 17.672 | 72 | −45637.92044 | 6.1001 8.3382 | −0.002 | 0.0034 |
| Our DFT code | r2scan+rvv10 (spin) | 500 | Mg2F4 | 10.794 | 24 | −7101.04069 | 1.8489 9.8710 | −0.503 | 0.0111 |
| Our DFT code | r2scan+rvv10 | 500 | Mg2F4 | 10.754 | 18 | −7101.04112 | 1.8849 9.9322 | −0.099 | 0.0040 |
| Our DFT code | r2scan+rvv10 | 500 | Mg2F4 | 10.754 | 70 | −7101.04113 | 1.8849 9.9322 | −0.098 | 0.0040 |
| Our DFT code | r2scan+rvv10 (spin) | 500 | Ga2Tl6F12 | 17.694 | 12 | −86035.44664 | 4.0021 8.2428 | −1.094 | 0.0474 |
| Our DFT code | r2scan+rvv10 | 500 | Ga2Tl6F12 | 17.133 | 9 | −86035.53221 | 4.4314 8.5565 | −0.105 | 0.0438 |
| Our DFT code | r2scan+rvv10 | 500 | Ga2Tl6F12 | 17.092 | 9 | −86035.53495 | 4.4848 8.5872 | −0.003 | 0.0020 |
| Our DFT code | r2scan+rvv10 | 500 | Ga2Tl6F12 | 17.092 | 40 | −86035.53512 | 4.4848 8.4123 | −0.003 | 0.0020 |
| Our DFT code | r2scan+rvv10 (spin) | 500 | Rh2F6 | 11.730 | 17 | −17680.81969 | 6.9762 8.3654 | −1.414 | 0.0352 |
| Our DFT code | r2scan+rvv10 | 500 | Rh2F6 | 11.417 | 13 | −17680.83490 | 7.3901 8.8163 | 0.083 | 0.0037 |
| Our DFT code | r2scan+rvv10 | 500 | Rh2F6 | 11.417 | 49 | −17680.83495 | 7.3901 8.8163 | 0.084 | 0.0035 |
| Our DFT code | r2scan+rvv10 (spin) | 500 | Rh2F8 | 12.497 | 20 | −19295.67180 | 4.0826 4.2067 | −0.349 | 0.4739 |
| Our DFT code | r2scan+rvv10 (spin) | 500 | Rh2F8 | 12.099 | 20 | −19295.75939 | 4.4855 4.6792 | 0.176 | 0.0423 |
| Our DFT code | r2scan+rvv10 (spin) | 500 | Rh2F8 | 12.099 | 71 | −19295.75934 | 4.5194 4.6793 | 0.177 | 0.0422 |
| Our DFT code | r2scan+rvv10 | 420 | Rh2F8 | 12.099 | 24 | −19295.24131 |  | −0.218 | 0.5029 |
| Our DFT code | r2scan+rvv10 (spin) | 420 | Rh2F8 | 12.099 | 24 | −19295.72361 | 4.5204 4.6779 | 0.206 | 0.0418 |
| Our DFT code | r2scan+rvv10 (spin) | 420 | Rh2F8 | 12.099 | 32 | −19295.71397 | 4.3956 4.7941 | 0.265 | 0.0755 |
| Our DFT code | r2scan+rvv10 (spin) | 420 | Rh4F16 | 12.099 | 20 | −38591.43687 | 4.4621 4.7274 | 0.244 | 0.0620 |
| Our DFT code | r2scan+rvv10 (spin) | 500 | Rh2F8 | 12.099 | 64 | −19295.75934 | 4.5162 4.6793 | 0.177 | 0.0422 |
| Our DFT code | r2scan+rvv10 (spin) | 500 | Rh8F40 | 13.284 | 8 | −83642.28403 | 2.1106 2.4371 | −0.957 | 0.4732 |
| Our DFT code | r2scan+rvv10 (spin) | 500 | Rh8F40 | 12.561 | 8 | −83642.56414 | 2.7097 3.1377 | 0.001 | 0.0189 |
| Our DFT code | r2scan+rvv10 (spin) | 500 | Rh8F40 | 12.561 | 36 | −83642.56414 | 2.7097 3.1327 | 0.001 | 0.0189 |
| Our DFT code | r2scan+rvv10 | 420 | Rh8F40 | 12.561 | 11 | −83637.59035 |  | −0.281 | 0.4718 |
| Our DFT code | r2scan+rvv10 (spin) | 420 | Rh8F40 | 12.561 | 11 | −83642.39378 | 2.7109 3.1334 | 0.029 | 0.0200 |
| Our DFT code | r2scan+rvv10 (spin) | 420 | Rh8F40 | 12.561 | 11 | −83642.35014 | 2.6321 3.1707 | 0.032 | 0.0411 |
| Our DFT code | r2scan+rvv10 (spin) | 420 | Rh8F40 | 12.561 | 11 | −83642.35353 | 2.6793 3.1423 | 0.040 | 0.0312 |
| Our DFT code | r2scan+rvv10 (spin) | 420 | Rh8F40 | 12.561 | 11 | −83642.36602 | 2.6243 3.1624 | 0.033 | 0.0467 |
| Our DFT code | r2scan+rvv10 (spin) | 420 | Rh8F40 | 12.561 | 11 | −83642.34798 | 2.6679 3.1614 | 0.042 | 0.0495 |
| Our DFT code | r2scan+rvv10 (spin) | 500 | Rh8F40 | 12.561 | 26 | −83642.56415 | 2.7097 3.1337 | 0.001 | 0.0189 |
